# The removal of an element for F2-1: CaCu5P4O16

Its self-consistent runs, the preliminary ones and those for corrections included. Energies and band edges depend on the cutoff and k-points, and different programs and functionals share no zero
| Program | Functional | Cutoff (eV) | Cell | Å³/atom | k-points | Energy (eV) | Pressure (GPa) | Largest force (eV/Å) |
| --- | --- | --- | --- | --- | --- | --- | --- | --- |
| VASP | r2scan+rvv10 (spin) | 500 | Ca2P8O32 | 15.237 | 7 | −347.43298 |  | 0.5959 |
| VASP | r2scan+rvv10 (spin) | 600 | Ca2P8O32 | 13.635 | 21 | −347.91331 | −0.038 | 0.0980 |
| VASP | r2scan+rvv10 (spin) | 600 | Ca2P8O32 | 13.637 | 21 | −347.91619 | −0.028 | 0.0127 |
| VASP | r2scan+rvv10 (spin) | 600 | Ca2P8O32 | 13.628 | 21 | −347.91613 | −0.007 | 0.0154 |
| VASP | r2scan+rvv10 (spin) | 500 | Ca2P8O32 | 13.888 | 10 | −331.67637 |  | 1.5031 |
| VASP | r2scan+rvv10 (spin) | 600 | Ca2P8O32 | 14.380 | 10 | −334.02026 | 0.014 | 0.4578 |
| VASP | r2scan+rvv10 (spin) | 600 | Ca2P8O32 | 14.423 | 10 | −334.31790 | −0.026 | 0.0404 |
| VASP | r2scan+rvv10 (spin) | 600 | Ca2P8O32 | 14.323 | 7 | −334.31875 | 0.037 | 0.0280 |
| VASP | r2scan+rvv10 (spin) | 600 | Ca2P8O32 | 14.289 | 13 | −334.32268 | 0.005 | 0.0083 |
| VASP | r2scan+rvv10 | 600 | Ca2P8O32 | 13.637 | 21 | −347.91619 | −0.073 | 0.0127 |
| VASP | r2scan+rvv10 | 500 | Ca2P8O32 | 14.289 | 13 | −325.35694 |  | 1.8260 |
| VASP | r2scan+rvv10 (spin) | 500 | Ca2P8O32 | 14.289 | 13 | −334.23659 |  | 0.0356 |
| VASP | r2scan+rvv10 (spin) | 500 | Ca2P8O32 | 14.289 | 13 | −332.83090 |  | 0.8043 |
| VASP | r2scan+rvv10 (spin) | 500 | Ca2P8O32 | 14.289 | 13 | −332.03234 |  | 0.7423 |
| VASP | r2scan+rvv10 (spin) | 500 | Ca2P8O32 | 14.289 | 13 | −334.23651 |  | 0.0333 |
| VASP | r2scan+rvv10 (spin) | 500 | Ca2P8O32 | 14.289 | 13 | −334.23652 |  | 0.0318 |
| VASP | r2scan+rvv10 (spin) | 500 | Ca2P8O32 | 14.289 | 13 | −333.46629 |  | 0.4930 |
| VASP | r2scan+rvv10 (spin) | 500 | Ca2P8O32 | 14.289 | 13 | −333.56027 |  | 0.5761 |
| VASP | r2scan+rvv10 (spin) | 500 | Ca2P8O32 | 14.289 | 13 | −333.55180 |  | 0.5921 |
| VASP | r2scan+rvv10 (spin) | 500 | Ca2P8O32 | 14.289 | 13 | −333.68708 |  | 0.4465 |
| VASP | r2scan+rvv10 (spin) | 600 | Ca2P8O32 | 14.297 | 19 | −334.32279 | 0.005 | 0.0050 |
| VASP | r2scan+rvv10 (spin) | 600 | Ca2P8O32 | 14.295 | 13 | −333.83956 | −0.010 | 0.0154 |
| VASP | r2scan+rvv10 (spin) | 600 | Ca2P8O32 | 14.297 | 19 | −333.83985 | −0.010 | 0.0108 |
| VASP | r2scan+rvv10 (spin) | 500 | Ca2P8O32 | 13.888 | 16 | −331.67619 |  | 1.5030 |
| VASP | r2scan+rvv10 (spin) | 500 | Ca2P8O32 | 13.888 | 16 | −330.21363 |  | 1.5002 |
| VASP | r2scan+rvv10 (spin) | 500 | Ca2P8O32 | 13.888 | 16 | −330.32738 |  | 1.4848 |
| VASP | r2scan+rvv10 (spin) | 500 | Ca2P8O32 | 13.888 | 16 | −330.87439 |  | 1.4235 |
| VASP | r2scan+rvv10 (spin) | 500 | O8 | 12.975 | 12 | −45.84282 |  | 0.6843 |
| VASP | r2scan+rvv10 (spin) | 600 | O8 | 16.455 | 12 | −46.56322 | 0.073 | 0.0369 |
| VASP | r2scan+rvv10 (spin) | 600 | O8 | 16.382 | 9 | −46.56355 | 0.006 | 0.0039 |
| VASP | r2scan+rvv10 | 500 | O8 | 16.382 | 9 | −40.87446 |  | 0.2180 |
| VASP | r2scan+rvv10 (spin) | 500 | O8 | 16.382 | 9 | −46.54379 |  | 0.1064 |
| VASP | r2scan+rvv10 (spin) | 500 | O8 | 16.382 | 9 | −46.54180 |  | 0.0977 |
| VASP | r2scan+rvv10 (spin) | 500 | O16 | 16.382 | 9 | −93.07049 |  | 0.0945 |
| VASP | r2scan+rvv10 (spin) | 500 | O16 | 16.382 | 10 | −93.08611 |  | 0.0902 |
| VASP | r2scan+rvv10 (spin) | 600 | O8 | 16.382 | 26 | −46.56329 | −0.103 | 0.0045 |
| VASP | r2scan+rvv10 (spin) | 500 | O8 | 12.975 | 24 | −45.84319 |  | 0.6848 |
| VASP | r2scan+rvv10 (spin) | 500 | O8 | 12.975 | 24 | −46.15198 |  | 0.6853 |
| VASP | r2scan+rvv10 (spin) | 500 | O16 | 12.975 | 22 | −92.15458 |  | 0.7489 |
| VASP | r2scan+rvv10 (spin) | 500 | Ca4P16O44 | 15.807 | 4 | −601.87182 |  | 0.3966 |
| VASP | r2scan+rvv10 | 600 | Ca4P16O44 | 14.761 | 3 | −602.43349 | 0.024 | 0.0219 |
| VASP | r2scan+rvv10 | 600 | Ca4P16O44 | 14.761 | 11 | −602.43379 | −0.041 | 0.0212 |
| VASP | r2scan+rvv10 (spin) | 500 | Ca2P8O32 | 15.638 | 7 | −339.77784 |  | 0.9751 |
| VASP | r2scan+rvv10 (spin) | 600 | Ca2P8O32 | 12.527 | 10 | −341.41782 | −0.003 | 0.2644 |
| VASP | r2scan+rvv10 (spin) | 600 | Ca2P8O32 | 12.502 | 13 | −341.43741 | −0.002 | 0.0203 |
| VASP | r2scan+rvv10 (spin) | 500 | Ca2P8O32 | 14.297 | 7 | −334.23700 |  | 0.0393 |
| VASP | r2scan+rvv10 (spin) | 600 | Ca2P8O32 | 14.288 | 7 | −334.32267 | 0.015 | 0.0132 |
| VASP | r2scan+rvv10 (spin) | 600 | Ca2P8O32 | 14.297 | 19 | −334.32278 | −0.041 | 0.0081 |
